# Phonons of Ag2O in DFT: Ag4B2OF8

Calculated with VASP (r²SCAN+rVV10) and phonopy.

## The displacements

| Run | Atom | Displacement (Å) | Energy above the undisplaced cell (meV) | Restoring force over displacement (eV/Å²) | Electronic steps |
| --- | --- | --- | --- | --- | --- |
| 1 | O 1 | −0.0179 −0.0089 0.0000 | 3.66 | 14.196 | 10 |
| 2 | Ag 19 | −0.0179 −0.0089 0.0000 | 3.75 | 14.625 | 10 |
| 3 | Ag 19 | 0.0000 0.0179 0.0089 | 1.37 | 2.774 | 10 |
| 4 | Ag 19 | −0.0089 0.0000 −0.0179 | 1.37 | 2.770 | 10 |
| 5 | Ag 46 | −0.0179 −0.0089 0.0000 | 3.74 | 14.572 | 10 |
| 6 | O 1 | 0.0179 0.0089 0.0000 | 3.64 | 14.116 | 10 |
| 7 | Ag 19 | 0.0179 0.0089 0.0000 | 3.74 | 14.640 | 10 |
| 8 | Ag 19 | 0.0000 −0.0179 −0.0089 | 1.38 | 2.765 | 10 |
| 9 | Ag 19 | 0.0089 0.0000 0.0179 | 1.37 | 2.770 | 10 |
| 10 | Ag 46 | 0.0179 0.0089 0.0000 | 3.74 | 14.611 | 10 |

## The run that the report quotes

```
DAV:   4    -0.786667283965E+03    0.90217E-02   -0.27169E-02 10000   0.105E+00    0.198E-01
DAV:   5    -0.786667355086E+03   -0.71121E-04   -0.47852E-03 10328   0.567E-01    0.850E-02
DAV:   6    -0.786667576744E+03   -0.22166E-03   -0.86002E-04 11584   0.128E-01    0.532E-02
DAV:   7    -0.786667682050E+03   -0.10531E-03   -0.11113E-04 11408   0.504E-02    0.167E-02
DAV:   8    -0.786667678788E+03    0.32621E-05   -0.13450E-05  8208   0.301E-02    0.410E-03
DAV:   9    -0.786667671184E+03    0.76047E-05   -0.31329E-06  4536   0.853E-03    0.204E-03
DAV:  10    -0.786667670253E+03    0.93077E-06   -0.12011E-06  4160   0.628E-03
   1 F= -.78666767E+03 E0= -.78666767E+03  d E =-.261680E-09
```

```
  FREE ENERGIE OF THE ION-ELECTRON SYSTEM (eV)
  ---------------------------------------------------
  free  energy   TOTEN  =      -786.66767025 eV

  energy  without entropy=     -786.66767025  energy(sigma->0) =     -786.66767025
 POSITION                                       TOTAL-FORCE (eV/Angst)
 -----------------------------------------------------------------------------------
     -9.47937     -0.00894     -0.00000         0.253767      0.127032      0.008514
     -4.73074     -0.00000     -0.00000        -0.002397     -0.000461      0.000179
      0.00000      0.00000      0.00000        -0.000774     -0.002029     -0.001038
     -9.46148      4.73074     -0.00000        -0.000071     -0.000784     -0.000004
     -4.73074      4.73074     -0.00000        -0.003403     -0.001341     -0.000838
     -9.46148      0.00000     -4.73074        -0.000860     -0.000580     -0.000954
     -4.73074      0.00000     -4.73074         0.000501      0.000372      0.001009
     -4.73074      4.73074     -4.73074         0.000097     -0.000030     -0.000363
     -9.46148      4.73074     -4.73074         0.000305      0.000955      0.000763
    -11.82685     -2.36537     -7.09611         0.008763      0.003943      0.001087
     -7.09611      7.09611     -2.36537        -0.000678     -0.000224      0.000103
    -11.82685      2.36537     -2.36537         0.001072      0.001157     -0.001056
     -7.09611      2.36537      2.36537         0.000082     -0.001111     -0.001889
     -7.09611      2.36537     -7.09611        -0.000626     -0.001156      0.001374
     -7.09611     -2.36537     -2.36537         0.001130      0.001004      0.000046
     -2.36537      7.09611      2.36537         0.008675      0.004581      0.000927
     -2.36537      2.36537     -2.36537         0.008650      0.004824      0.000635
     -7.09611      2.36537     -2.36537         0.009419      0.005814     -0.000366
     -3.54805      1.18268     -5.91342        -0.000853      0.000542      0.000072
     -8.27880      5.91342     -1.18269         0.000372      0.000320     -0.000800
     -3.54805      5.91342     -1.18268        -0.003573      0.001296     -0.000536
    -13.00953      1.18269     -5.91342        -0.000464     -0.000928      0.000260
     -8.27879      1.18269     -5.91342         0.001016     -0.000224      0.000185
     -8.27879     -3.54805     -1.18268         0.000669     -0.001222      0.000347
     -3.54806      5.91342      3.54805         0.001473     -0.000261     -0.000227
     -3.54805      1.18268     -1.18268         0.001591      0.001582     -0.000801
     -8.27879      1.18268     -1.18269        -0.098069     -0.093403      0.088862
    -10.64416      5.91342     -3.54806         0.000319      0.000039      0.000699
     -5.91342      5.91342     -3.54805        -0.000023     -0.000022      0.000106
    -10.64416      1.18268     -3.54805         0.000885      0.000982     -0.000549
     -5.91343      1.18268      1.18268        -0.002979     -0.001120     -0.001793
     -5.91342      1.18268     -8.27879        -0.000611     -0.001258      0.001610
     -5.91342      5.91343      1.18268         0.000993     -0.000935     -0.000476
     -1.18268      5.91342      1.18268        -0.039311      0.026751      0.030582
    -10.64416     -3.54805     -3.54805        -0.000856      0.001327      0.001049
     -5.91343      1.18268     -3.54805         0.001655     -0.000365     -0.000957
     -8.27880     -1.18268      1.18268        -0.039541      0.026055     -0.030937
     -8.27879     -1.18268     -8.27879         0.000798     -0.000572      0.000746
    -13.00953      3.54806     -3.54805        -0.000040     -0.000055      0.000058
     -8.27879      3.54805      1.18268        -0.000331     -0.001340     -0.001342
     -3.54805      3.54805      1.18269        -0.002326     -0.000828      0.001015
     -8.27879     -1.18268     -3.54805        -0.000027      0.001355     -0.000097
     -3.54805      8.27879      1.18268         0.000320     -0.000086      0.000539
     -3.54806      3.54805     -3.54806         0.000745     -0.000690      0.000435
     -8.27879      3.54805     -3.54805        -0.000339      0.001398     -0.000730
    -10.64416     -1.18268     -5.91342         0.000402     -0.000491      0.000131
     -5.91342     -1.18268     -5.91342         0.001699      0.001363      0.000708
    -10.64417      3.54805     -1.18268        -0.000109     -0.002494     -0.001549
    -10.64416      3.54805     -5.91342         0.001270      0.001973      0.001303
     -5.91342      3.54805     -5.91343        -0.001683     -0.001981     -0.000525
     -5.91342     -1.18269     -1.18268        -0.003670      0.000460     -0.000703
     -1.18269      8.27879      3.54805        -0.000877     -0.000334     -0.000149
    -10.64416     -1.18268     -1.18268        -0.103718     -0.100253     -0.095295
     -5.91342      3.54806     -1.18268         0.001542      0.001454      0.000627
 -----------------------------------------------------------------------------------
    total drift:                               -0.001013     -0.001118     -0.000922
```

## Frequencies at the wave vectors that the supercell holds, in THz

(0.111, −0.222, 0.444): 0.20i 0.42 1.40 1.45 1.55 1.62 1.75 1.86 2.13 2.21 4.52 5.95 14.33 14.71 15.61 15.86 16.42 16.54

(0.333, 0.333, 0.333): 0.78 0.78 1.40 1.45 1.59 1.59 1.96 1.96 2.47 2.47 3.22 7.01 14.14 14.14 15.14 16.33 16.77 16.77
